# Excerpts of the magnetic runs: Ba5MgZnFeAgBr18 (part 3 of 4)

These runs are our DFT code's, and start from VASP's structure. Unless another functional is named they are based on r²SCAN, with a Hubbard U where the polymorph has one.

The nominal charges in Ba5MgZnFeAgBr18 are Ba +2, Mg +2, Zn +2, Fe +2, Ag +2 and Br -1.

Our DFT code, high-frequency dielectric tensor by linear response in HSE06, polymorph S23, and the hybrid's share of exact exchange
  3.607   -0.012    0.022
 -0.012    3.505   -0.014
  0.022   -0.014    3.616
3 / trace = 3 / 10.728 = 0.28
Our DFT code warned that the k-mesh looks too coarse for this response.

On the structure relaxed in r2SCAN+EpsX+D4, polymorph S23 (108 atoms, P1, 31.287 Å³ an atom). The gaps are between the points of a coarse k-mesh, and so are upper limits
method and order                E (eV)         gap (eV)  net moment (μB)  moments (μB)
r2SCAN+EpsX+D4, lowest order    -389903.0489   3.322     0.0              Fe +4.05,+4.08,-4.05,-4.08 Br |m| 0.00 to 0.16 Ag +0.00,-0.00,-0.00,+0.00
r2SCAN+EpsX+D4, parallel spins  -389903.04871  3.315     20.0             Fe +4.05,+4.08,+4.05,+4.08 Br |m| 0.00 to 0.16 Ag +0.00,+0.00,+0.00,+0.00
HSE06+D4, lowest order          -389085.65974  1.934     0.0              Fe +3.93,+3.96,-3.93,-3.96 Br |m| 0.00 to 0.18 Ag +0.00,+0.00,-0.00,-0.00

The lowest order's own cell after that relaxation, and its moments over 0.3 μB, polymorph S23
a =  -9.6829   0.0192  -0.0002  (Å; length 9.683)
b =  -3.3407  19.2100   0.0179  (Å; length 19.498)
c =  -4.8645  -6.6471 -18.1781  (Å; length 19.957)
element  fractional position   moment (μB)
Fe       0.7529 0.6670 0.1575  +4.05
Fe       0.2864 0.9177 0.6645  +4.08
Fe       0.7529 0.1670 0.1575  -4.05
Fe       0.2864 0.4177 0.6645  -4.08

Starting structure, polymorph S28, as r²SCAN+rVV10 relaxed it
atoms  volume (Å³ an atom)
54     31.488

Our DFT code, linear response in r²SCAN+U, polymorph S28, in a first state, with U in = Ag 4.0 eV, Fe 4.0 eV, cell repeated 1×1×1
Crystal: 54 atoms, lattice volume = 1700.364 Å³
Fe (atom 2 and its equivalents): n₀ = 5.9474, χ₀ = -0.3294 eV⁻¹, χ = -0.1397 eV⁻¹, U = 4.121 eV
Fe (atom 3 and its equivalents): n₀ = 5.9375, χ₀ = -0.3146 eV⁻¹, χ = -0.1367 eV⁻¹, U = 4.135 eV
Ag (atom 42 and its equivalents): n₀ = 9.9717, χ₀ = -0.0047 eV⁻¹, χ = -0.0043 eV⁻¹, U = 20.727 eV
Ag (atom 43 and its equivalents): n₀ = 9.9686, χ₀ = -0.0058 eV⁻¹, χ = -0.0053 eV⁻¹, U = 16.245 eV

Mean energy of the shell's filled levels (eV), polymorph S28, and the U at which r²SCAN+U meets HSE06: U in + (HSE06 − at U in) / (at U in + 1 − at U in)
element  measured from                       HSE06   at U in  at U in + 1  U (eV)
Ag       the mean of the filled Br p levels  -0.384  -1.64    -2.116       1.36

Our DFT code, linear response in r²SCAN+U, polymorph S28, in the lowest state of the search below, with U in = Ag 1.36 eV, Fe 4.13 eV, cell repeated 1×1×1
Crystal: 54 atoms, lattice volume = 1700.364 Å³
Fe (atom 2 and its equivalents): n₀ = 5.9436, χ₀ = -0.3262 eV⁻¹, χ = -0.1392 eV⁻¹, U = 4.117 eV
Fe (atom 3 and its equivalents): n₀ = 5.9356, χ₀ = -0.3137 eV⁻¹, χ = -0.1364 eV⁻¹, U = 4.138 eV
Ag (atom 42 and its equivalents): n₀ = 9.9650, χ₀ = -0.0069 eV⁻¹, χ = -0.0062 eV⁻¹, U = 16.805 eV
Ag (atom 43 and its equivalents): n₀ = 9.9599, χ₀ = -0.0096 eV⁻¹, χ = -0.0085 eV⁻¹, U = 12.569 eV

Mean energy of the shell's filled levels (eV), polymorph S28, and the U at which r²SCAN+U meets HSE06: U in + (HSE06 − at U in) / (at U in + 1 − at U in)
element  measured from                       HSE06   at U in  at U in + 1  U (eV)
Ag       the mean of the filled Br p levels  -0.384  -0.399   -0.866       1.33

U by element, polymorph S28. The U used comes from the state before the last search, as the mean over that element's sites, and the last column is how far it moves when recalculated in that search's lowest state
element  U used (eV)  from              change (eV)
Ag       1.36         matched to HSE06  -0.03
Fe       4.13         linear response   0.0

Occupation-matrix control in r²SCAN+U, polymorph S28, Fe with 6 electrons: 9 of 9 starts converged (the shell has 5 high-spin fillings), and the lowest 9 are listed
start                         above lowest (eV an ion)  gap (eV)  moments (μB)
↑ z2 xz yz x2-y2 xy, ↓ z2     0.0000                    1.48      Fe +3.99,+4.01 Br |m| 0.00 to 0.13 Ag +0.00,+0.01
↑ z2 xz yz x2-y2 xy, ↓ x2-y2  0.0000                    1.48      Fe +3.99,+4.01 Br |m| 0.00 to 0.13 Ag +0.00,+0.01
↑ z2 xz yz x2-y2 xy, ↓ yz     0.2135                    0.05      Fe +3.99,+3.46 Br |m| 0.00 to 0.13 Ag -0.01,-0.05
↑ z2 xz yz xy, ↓ yz xy        0.4450                    0.05      Fe +3.39,+3.44 Br |m| 0.00 to 0.12 Ag -0.01,-0.07
↑ z2 xz yz x2-y2 xy, ↓ xy     0.4451                    0.05      Fe +3.39,+3.44 Br |m| 0.00 to 0.12 Ag -0.01,-0.07
↑ z2 xz yz x2-y2 xy, ↓ xz     0.4741                    0.01      Fe +3.44,+3.47 Ag -0.01,-0.10
↑ z2 xz yz xy, ↓ xz xy        1.1828                    0.09      Fe +3.40,+1.87 Br |m| 0.00 to 0.12 Ag -0.01,-0.07
↑ z2 xz xy, ↓ z2 xz xy        1.4839                    0.27      Fe +1.61,+1.63 Br |m| 0.00 to 0.12 Ag -0.00,-0.02
↑ xz yz xy, ↓ xz yz xy        1.5820                    0.19      Fe +0.49,+0.44 Br |m| 0.00 to 0.11 Ag +0.00,+0.03

Occupation-matrix control in r²SCAN+U, polymorph S28, Ag with 10 electrons: 1 of 1 starts converged (the shell has 1 high-spin filling), and the lowest 1 are listed
start                                     above lowest (eV an ion)  gap (eV)  moments (μB)
↑ z2 xz yz x2-y2 xy, ↓ z2 xz yz x2-y2 xy  0.0000                    1.48      Fe +3.99,+4.01 Br |m| 0.00 to 0.13 Ag +0.00,+0.01

U-ramping in r²SCAN+U, polymorph S28
share of U  E (eV)         gap (eV)
0           -194969.3939   0.859
0.1         -194969.0506   0.943
0.2         -194968.71389  1.035
0.4         -194968.06065  1.238
0.6         -194967.43463  1.374
0.8         -194966.8355   1.405
1           -194966.26252  1.472

The routes to the ground state at that U, polymorph S28. Each is named for its start, which the run is free to leave. The fillings tried have the nominal charge's count of electrons, or one within an electron of it. Where none of them beat the state that the search began with, an element's lowest filling is that state's
route                          E (eV)         gap (eV)  moments (μB)
lowest of all                  -194966.26253  1.477     Fe +3.99,+4.01 Br |m| 0.00 to 0.13 Ag +0.00,+0.01
each element's lowest filling  -194966.26253  1.477     Fe +3.99,+4.01 Br |m| 0.00 to 0.13 Ag +0.00,+0.01
Our code's search              -194966.26253  1.475     Fe +3.99,+4.01 Br |m| 0.00 to 0.13 Ag +0.00,+0.01
U-ramping                      -194966.26252  1.472     Fe +3.99,+4.01 Br |m| 0.00 to 0.13 Ag +0.00,+0.01

Unlike fillings after relaxation of the cell and atoms in r²SCAN+U+D4, polymorph S28. The spin orders are calculated on filling 1
state      atoms  volume (Å³ an atom)  space group  E (eV)         gap (eV)  moments (μB)
filling 1  54     32.083               P1           -194971.36371  1.498     Fe +4.03,+4.03 Br |m| 0.00 to 0.13 Ag +0.00,+0.01
filling 2  54     32.087               P1           -194971.30681  0.44      Fe +4.03,+3.65 Br |m| 0.00 to 0.13 Ag -0.01,-0.26
filling 3  54     32.022               P1           -194969.73181  0.284     Fe +3.65,+1.55 Br |m| 0.00 to 0.17 Ag -0.02,-0.25

The same in HSE06+D4, polymorph S28
state      E (eV)         gap (eV)  moments (μB)
filling 1  -194542.68345  2.187     Fe +4.04,+4.05 Br |m| 0.00 to 0.14 Ag +0.00,+0.01
filling 2  -194542.08386  0.635     Fe +4.04,+3.61 Br |m| 0.00 to 0.14 Ag -0.01,-0.30
filling 3  -194540.47219  0.289     Fe +3.61,+1.28 Br |m| 0.00 to 0.16 Ag -0.01,-0.29

The primitive cell to which the supercells and wavevectors below refer, and its spins, polymorph S28
a =  12.8345  -0.0007  -0.0313  (Å; length 12.834)
b =   6.1607  11.6886  -0.0014  (Å; length 13.213)
c =   5.9167  -2.9773  11.5303  (Å; length 13.297)
element  fractional position   moment (μB)
Fe       0.3091 0.6860 0.9941  +4.03
Fe       0.3407 0.1442 0.4649  +4.03




Our DFT code, HSE06, polymorph S28, the lowest order, run in supercell 100/011/002
Crystal: 108 atoms, lattice volume = 3464.962 Å³
Magnetization: 0.0000 μB (466.0000 up, 466.0000 down)
Absolute magnetization: 20.3840 μB (∫|ρ↑−ρ↓|, with the PAW one-centre terms)
E sigma→0 (E₀):  -389059.589564 eV

Our DFT code, HSE06, polymorph S28, a rival (ud in 100/010/001), run in supercell 100/011/002
Crystal: 108 atoms, lattice volume = 3464.962 Å³
Magnetization: 0.0000 μB (466.0000 up, 466.0000 down)
Absolute magnetization: 20.3434 μB (∫|ρ↑−ρ↓|, with the PAW one-centre terms)
E sigma→0 (E₀):  -389059.589920 eV


No Monte Carlo for polymorph S28, as the fit doesn't determine the couplings: it misses an order that is left out by over two fifths of the rms energy
range of the orders' energies, a spin, over k_B (K): 1.57

The lowest order after its own relaxation in r²SCAN+U+D4, polymorph S28. A supercell has its own k-mesh, so this energy doesn't compare with the primitive cell's
state         atoms  volume (Å³ an atom)  space group  E (eV)         gap (eV)  moments (μB)
lowest order  108    32.083               P1           -389942.71035  1.516     Fe +4.03,+4.03,-4.03,-4.03 Br |m| 0.00 to 0.13 Ag +0.00,+0.01,-0.00,-0.01



Our DFT code, the lowest of the runs with spin–orbit coupling, polymorph S28. Fully relativistic potentials give this energy a zero of its own.
  R²SCAN+U gives a shell that isn't half full too little orbital moment, in an f shell by several times, so its orbital and total
  moments here are unreliable
Magnetization: |M| = 0.0000 μB,  M = (-0.0000, +0.0000, -0.0000) μB
E sigma→0 (E₀):  -389372.371322 eV
--- Hubbard shell moments (per corrected site; Tr N in electrons; μ in μ_B) ---
  shell 0 (Fe): Tr N=5.9352  μ_S=(+2.0615, +2.4545, -2.4586)  μ_L=(+0.0404, +0.0448, -0.0486)  μ=(+2.1020, +2.4994, -2.5072)
  shell 1 (Fe): Tr N=5.9321  μ_S=(+2.0629, +2.4563, -2.4602)  μ_L=(+0.0360, +0.0492, -0.0427)  μ=(+2.0989, +2.5055, -2.5029)
  shell 2 (Ag): Tr N=9.9668  μ_S=(+0.0001, +0.0001, -0.0001)  μ_L=(-0.0000, +0.0001, -0.0001)  μ=(+0.0000, +0.0002, -0.0001)
  shell 3 (Ag): Tr N=9.9607  μ_S=(+0.0022, +0.0026, -0.0028)  μ_L=(+0.0002, +0.0001, -0.0008)  μ=(+0.0025, +0.0027, -0.0035)
  shell 4 (Fe): Tr N=5.9352  μ_S=(-2.0615, -2.4545, +2.4586)  μ_L=(-0.0404, -0.0448, +0.0486)  μ=(-2.1020, -2.4994, +2.5072)
  (the other shells' lines are left out)

Our DFT code, high-frequency dielectric tensor by linear response in HSE06, polymorph S28, and the hybrid's share of exact exchange
  3.503   -0.051   -0.016
 -0.051    3.491   -0.033
 -0.016   -0.033    3.519
3 / trace = 3 / 10.513 = 0.285
Our DFT code warned that the k-mesh looks too coarse for this response.

On the structure relaxed in r2SCAN+EpsX+D4, polymorph S28 (108 atoms, P1, 31.654 Å³ an atom). The gaps are between the points of a coarse k-mesh, and so are upper limits
method and order                E (eV)         gap (eV)  net moment (μB)  moments (μB)
r2SCAN+EpsX+D4, lowest order    -389902.2306   3.751     0.0              Fe +4.14,+4.14,-4.14,-4.14 Br |m| 0.00 to 0.12 Ag +0.00,+0.00,-0.00,-0.00
r2SCAN+EpsX+D4, parallel spins  -389902.2301   3.746     20.0             Fe +4.14,+4.14,+4.14,+4.14 Br |m| 0.00 to 0.12 Ag +0.00,+0.00,+0.00,+0.00
HSE06+D4, lowest order          -389085.53151  2.241     0.0              Fe +4.02,+4.03,-4.02,-4.03 Br |m| 0.00 to 0.13 Ag +0.00,+0.00,-0.00,-0.00


Starting structure, polymorph S32, as r²SCAN+rVV10 relaxed it
atoms  volume (Å³ an atom)
27     31.581

Our DFT code, linear response in r²SCAN+U, polymorph S32, in a first state, with U in = Ag 4.0 eV, Fe 4.0 eV, cell repeated 1×1×1
Crystal: 27 atoms, lattice volume = 852.699 Å³
Fe (atom 1 and its equivalents): n₀ = 5.9503, χ₀ = -0.3344 eV⁻¹, χ = -0.1398 eV⁻¹, U = 4.159 eV
Ag (atom 21 and its equivalents): n₀ = 9.9694, χ₀ = -0.0056 eV⁻¹, χ = -0.0050 eV⁻¹, U = 21.360 eV

Mean energy of the shell's filled levels (eV), polymorph S32, and the U at which r²SCAN+U meets HSE06: U in + (HSE06 − at U in) / (at U in + 1 − at U in)
element  measured from                       HSE06   at U in  at U in + 1  U (eV)
Ag       the mean of the filled Br p levels  -0.369  -1.603   -2.075       1.39

Our DFT code, linear response in r²SCAN+U, polymorph S32, in the lowest state of the search below, with U in = Ag 1.39 eV, Fe 4.16 eV, cell repeated 1×1×1
Crystal: 27 atoms, lattice volume = 852.699 Å³
Fe (atom 1 and its equivalents): n₀ = 5.9473, χ₀ = -0.3328 eV⁻¹, χ = -0.1394 eV⁻¹, U = 4.159 eV
Ag (atom 21 and its equivalents): n₀ = 9.9613, χ₀ = -0.0090 eV⁻¹, χ = -0.0079 eV⁻¹, U = 15.949 eV

Mean energy of the shell's filled levels (eV), polymorph S32, and the U at which r²SCAN+U meets HSE06: U in + (HSE06 − at U in) / (at U in + 1 − at U in)
element  measured from                       HSE06   at U in  at U in + 1  U (eV)
Ag       the mean of the filled Br p levels  -0.369  -0.387   -0.849       1.35

U by element, polymorph S32. The U used comes from the state before the last search, as the mean over that element's sites, and the last column is how far it moves when recalculated in that search's lowest state
element  U used (eV)  from              change (eV)
Ag       1.39         matched to HSE06  -0.04
Fe       4.16         linear response   0.0

Occupation-matrix control in r²SCAN+U, polymorph S32, Fe with 6 electrons: 9 of 9 starts converged (the shell has 5 high-spin fillings), and the lowest 9 are listed
start                         above lowest (eV an ion)  gap (eV)  moments (μB)
↑ z2 xz yz x2-y2 xy, ↓ xy     0.0000                    1.53      Fe +3.98 Br |m| 0.00 to 0.12 Ag +0.01
↑ z2 xz yz x2-y2 xy, ↓ yz     0.0000                    1.54      Fe +3.98 Br |m| 0.00 to 0.12 Ag +0.01
↑ z2 xz yz x2-y2 xy, ↓ z2     0.0000                    1.54      Fe +3.98 Br |m| 0.00 to 0.12 Ag +0.01
↑ z2 xz yz x2-y2 xy, ↓ x2-y2  0.0000                    1.54      Fe +3.98 Br |m| 0.00 to 0.12 Ag +0.01
↑ z2 xz yz x2-y2 xy, ↓ xz     0.4837                    0.06      Fe +3.46 Br |m| 0.00 to 0.12 Ag -0.08
↑ xz yz xy, ↓ xz yz xy        1.7045                    0.11      Fe +0.19 Br |m| 0.00 to 0.14 Ag +0.06
↑ z2 xz xy, ↓ z2 xz xy        1.7132                    0.14      Fe +0.21 Br |m| 0.00 to 0.14 Ag +0.06
↑ z2 xz yz xy, ↓ xz xy        1.9300                    0.25      Fe +1.83 Br |m| 0.00 to 0.15 Ag -0.05
↑ z2 xz yz xy, ↓ xz yz        1.9805                    0.41      Fe +1.79 Br |m| 0.00 to 0.13 Ag -0.01

Occupation-matrix control in r²SCAN+U, polymorph S32, Ag with 10 electrons: 1 of 1 starts converged (the shell has 1 high-spin filling), and the lowest 1 are listed
start                                     above lowest (eV an ion)  gap (eV)  moments (μB)
↑ z2 xz yz x2-y2 xy, ↓ z2 xz yz x2-y2 xy  0.0000                    1.54      Fe +3.98 Br |m| 0.00 to 0.12 Ag +0.01

U-ramping in r²SCAN+U, polymorph S32
share of U  E (eV)        gap (eV)
0           -97484.73022  1.038
0.1         -97484.55612  1.132
0.2         -97484.3852   1.226
0.4         -97484.05307  1.416
0.6         -97483.73398  1.56
0.8         -97483.4277   1.551
1           -97483.13353  1.537

The routes to the ground state at that U, polymorph S32. Each is named for its start, which the run is free to leave. The fillings tried have the nominal charge's count of electrons, or one within an electron of it. Where none of them beat the state that the search began with, an element's lowest filling is that state's
route                          E (eV)        gap (eV)  moments (μB)
lowest of all                  -97483.13353  1.537     Fe +3.98 Br |m| 0.00 to 0.12 Ag +0.01
each element's lowest filling  -97483.13353  1.537     Fe +3.98 Br |m| 0.00 to 0.12 Ag +0.01
Our code's search              -97483.13353  1.537     Fe +3.98 Br |m| 0.00 to 0.12 Ag +0.01
U-ramping                      -97483.13353  1.537     Fe +3.98 Br |m| 0.00 to 0.12 Ag +0.01

The state that goes on, after relaxation of the cell and atoms in r²SCAN+U+D4, polymorph S32
state      atoms  volume (Å³ an atom)  space group  E (eV)        gap (eV)  moments (μB)
filling 1  27     32.034               P1           -97485.66087  1.469     Fe +4.01 Br |m| 0.00 to 0.12 Ag +0.01

The primitive cell to which the supercells and wavevectors below refer, and its spins, polymorph S32
a =   9.8380  -0.0172  -0.0144  (Å; length 9.838)
b =   4.1353   8.9207   0.0125  (Å; length 9.833)
c =   0.3910   2.0233   9.8511  (Å; length 10.064)
element  fractional position   moment (μB)
Fe       0.2111 0.6877 0.7146  +4.01

Collinear spin orders in r²SCAN+U, polymorph S32: the lowest 14 of 20, each against parallel spins in its own supercell (rows of the matrix on the primitive cell)
supercell    spins  above parallel (meV a primitive cell)  gap (eV)
101/011/002  ud     -0.267                                 1.50
110/020/001  ud     -0.246                                 1.50
101/012/003  uud    -0.199                                 1.49
102/011/003  uud    -0.195                                 1.49
101/011/003  uud    -0.188                                 1.48
102/012/003  uud    -0.184                                 1.49
101/010/002  ud     -0.182                                 1.50
110/030/001  uud    -0.178                                 1.49
100/011/002  ud     -0.176                                 1.50
120/030/001  uud    -0.169                                 1.49
200/010/001  ud     -0.156                                 1.49
100/020/001  ud     -0.140                                 1.50
101/010/003  uud    -0.127                                 1.49
102/010/003  uud    -0.123                                 1.49

The order that is called the lowest from here on, polymorph S32
ud in 101/011/002

Heisenberg fit, E = −Σ J s·s′ over pairs of unit spins within 15.73 Å, polymorph S32: 20 orders, rms energy 0.163 meV, rms miss of an order that is left out 0.007 meV
pair   distance (Å)  pairs a cell  J (meV)  error (meV)
Fe–Fe  9.83–9.84     2             -0.059   0.001
Fe–Fe  10.06–10.06   1             -0.015   0.002
Fe–Fe  10.60–10.60   1             -0.011   0.002
Fe–Fe  12.59–12.59   1             -0.001   0.002
Fe–Fe  13.47–13.47   1             -0.001   0.002
Fe–Fe  13.81–13.81   1             -0.004   0.002
Fe–Fe  14.33–14.33   1             -0.001   0.002
Fe–Fe  15.41–15.41   1             0.000    0.002
Fe–Fe  15.68–15.68   1             0.000    0.002

Our DFT code, HSE06, polymorph S32, the lowest order, run in supercell 101/011/002
Crystal: 54 atoms, lattice volume = 1729.851 Å³
Magnetization: 0.0000 μB (233.0000 up, 233.0000 down)
Absolute magnetization: 10.1723 μB (∫|ρ↑−ρ↓|, with the PAW one-centre terms)
E sigma→0 (E₀):  -194529.790477 eV

Our DFT code, HSE06, polymorph S32, a rival (uu in 101/011/002), run in supercell 101/011/002
Crystal: 54 atoms, lattice volume = 1729.851 Å³
Magnetization: 10.0000 μB (238.0000 up, 228.0000 down)
Absolute magnetization: 10.2092 μB (∫|ρ↑−ρ↓|, with the PAW one-centre terms)
E sigma→0 (E₀):  -194529.789932 eV

That rival above the lowest order, polymorph S32. It is the closest among the orders that fit one supercell with the lowest, kept their moments before the hybrid and differ from it in the fitted pairs' alignments. The hybrid's difference is rounded to a hundredth of a meV
functional  meV a primitive cell
r²SCAN+U    0.267
HSE06       0.270
other orders that lie below that rival in r²SCAN+U and weren't run in HSE06: 19, the nearest within 0.021 meV of the lowest

Classical Monte Carlo on the fitted couplings, without anisotropy, polymorph S32. The order parameter m is the root of the spins' share in their strongest wavevector, and the other columns are the largest cell's. χ is from the net moment's mean square with nothing subtracted, so in a cell with a net moment it grows with the cell
T (K)  m, 512 spins  m, 1440 spins  m, 3584 spins  C (k_B a spin)  χ (μB/T a spin)  net moment / saturation  wavevector
0.171  0.887         0.884          0.881          1.08            1.15             0.003                    0.5 0.5 0.5
0.227  0.845         0.844          0.839          1.00            1.24             0.004                    0.5 0.5 0.5
0.301  0.783         0.779          0.770          1.13            1.24             0.005                    0.5 0.5 0.5
0.4    0.679         0.674          0.671          1.52            1.49             0.006                    0.5 0.5 0.5
0.53   0.462         0.436          0.415          2.12            1.69             0.008                    0.5 0.5 0.5
0.704  0.193         0.132          0.093          0.74            1.74             0.009                    0.5 0.5 0.429
0.934  0.152         0.102          0.069          0.32            1.5              0.010                    0.5 0.438 0.5
1.24   0.137         0.088          0.060          0.21            1.43             0.011                    0.438 0.438 0.5

Peaks in that Monte Carlo, polymorph S32
spins  peak of m's variance (K)  maximum of smoothed C (K)  its height (k_B a spin)
512    0.55                      0.494                      1.71
1440   0.56                      0.53                       1.82
3584   0.55                      0.53                       1.98
peak of m's variance for 8 sets of couplings drawn from the fit's errors, each cooled through half as many temperatures, 512 spins (K): 0.52, 0.5, 0.6, 0.57, 0.51, 0.59, 0.59, 0.28
their standard deviation (K): 0.1
m at the lowest temperature (0.0236 K), from the smallest cell to the largest: 0.985, 0.985, 0.985
the largest cell's strongest wavevector at the 45 temperatures below the peak: 0.5 0.5 0.5 at 45
its highest m there: 0.985

The lowest order after its own relaxation in r²SCAN+U+D4, polymorph S32. A supercell has its own k-mesh, so this energy doesn't compare with the primitive cell's
state         atoms  volume (Å³ an atom)  space group  E (eV)         gap (eV)  moments (μB)
lowest order  54     32.034               P1           -194971.31052  1.496     Fe +4.01,-4.01 Br |m| 0.00 to 0.12 Ag -0.01,+0.01



Our DFT code, the lowest of the runs with spin–orbit coupling, polymorph S32. Fully relativistic potentials give this energy a zero of its own.
  R²SCAN+U gives a shell that isn't half full too little orbital moment, in an f shell by several times, so its orbital and total
  moments here are unreliable
Magnetization: |M| = 0.0000 μB,  M = (-0.0000, -0.0000, +0.0000) μB
E sigma→0 (E₀):  -194686.147338 eV
--- Hubbard shell moments (per corrected site; Tr N in electrons; μ in μ_B) ---
  shell 0 (Fe): Tr N=5.9420  μ_S=(-2.6455, +2.3559, -1.9273)  μ_L=(-0.0529, +0.0473, -0.0390)  μ=(-2.6984, +2.4032, -1.9663)
  shell 1 (Ag): Tr N=9.9632  μ_S=(+0.0031, -0.0027, +0.0021)  μ_L=(+0.0005, -0.0004, -0.0006)  μ=(+0.0036, -0.0031, +0.0015)
  shell 2 (Fe): Tr N=5.9420  μ_S=(+2.6455, -2.3559, +1.9273)  μ_L=(+0.0529, -0.0473, +0.0390)  μ=(+2.6984, -2.4032, +1.9663)
  shell 3 (Ag): Tr N=9.9632  μ_S=(-0.0031, +0.0027, -0.0021)  μ_L=(-0.0005, +0.0004, +0.0006)  μ=(-0.0036, +0.0031, -0.0015)



Our DFT code, high-frequency dielectric tensor by linear response in HSE06, polymorph S32, and the hybrid's share of exact exchange
  3.529    0.022   -0.010
  0.022    3.537   -0.019
 -0.010   -0.019    3.569
3 / trace = 3 / 10.635 = 0.282
Our DFT code warned that the k-mesh looks too coarse for this response.

On the structure relaxed in r2SCAN+EpsX+D4, polymorph S32 (54 atoms, P1, 31.67 Å³ an atom). The gaps are between the points of a coarse k-mesh, and so are upper limits
method and order                E (eV)         gap (eV)  net moment (μB)  moments (μB)
r2SCAN+EpsX+D4, lowest order    -194951.326    3.83      0.0              Fe +4.11,-4.11 Br |m| 0.00 to 0.13 Ag -0.00,+0.00
r2SCAN+EpsX+D4, parallel spins  -194951.32547  3.802     10.0             Fe +4.11,+4.11 Br |m| 0.00 to 0.13 Ag +0.00,+0.00
HSE06+D4, lowest order          -194542.78527  2.348     0.0              Fe +4.00,-4.00 Br |m| 0.00 to 0.14 Ag -0.01,+0.01

The lowest order's own cell after that relaxation, and its moments over 0.3 μB, polymorph S32
a =  -5.6842   8.9140   0.0165  (Å; length 10.572)
b =  -3.7216  -6.8836   9.8077  (Å; length 12.547)
c =  10.1834   1.9816   9.7976  (Å; length 14.270)
element  fractional position   moment (μB)
Fe       0.5957 0.9068 0.8077  +4.11
Fe       0.0957 0.4068 0.3078  -4.11

Starting structure, polymorph S361, as r²SCAN+rVV10 relaxed it
atoms  volume (Å³ an atom)
27     31.851

Our DFT code, linear response in r²SCAN+U, polymorph S361, in a first state, with U in = Ag 4.0 eV, Fe 4.0 eV, cell repeated 1×1×1
Crystal: 27 atoms, lattice volume = 859.977 Å³
Fe (atom 1 and its equivalents): n₀ = 5.9611, χ₀ = -0.3719 eV⁻¹, χ = -0.1471 eV⁻¹, U = 4.110 eV
Ag (atom 21 and its equivalents): n₀ = 9.9645, χ₀ = -0.0065 eV⁻¹, χ = -0.0059 eV⁻¹, U = 14.995 eV

Mean energy of the shell's filled levels (eV), polymorph S361, and the U at which r²SCAN+U meets HSE06: U in + (HSE06 − at U in) / (at U in + 1 − at U in)
element  measured from                       HSE06   at U in  at U in + 1  U (eV)
Ag       the mean of the filled Br p levels  -0.481  -1.73    -2.204       1.36

Our DFT code, linear response in r²SCAN+U, polymorph S361, in the lowest state of the search below, with U in = Ag 1.36 eV, Fe 4.11 eV, cell repeated 1×1×1
Crystal: 27 atoms, lattice volume = 859.977 Å³
Fe (atom 1 and its equivalents): n₀ = 5.9570, χ₀ = -0.3702 eV⁻¹, χ = -0.1469 eV⁻¹, U = 4.106 eV
Ag (atom 21 and its equivalents): n₀ = 9.9551, χ₀ = -0.0098 eV⁻¹, χ = -0.0088 eV⁻¹, U = 12.178 eV

Mean energy of the shell's filled levels (eV), polymorph S361, and the U at which r²SCAN+U meets HSE06: U in + (HSE06 − at U in) / (at U in + 1 − at U in)
element  measured from                       HSE06   at U in  at U in + 1  U (eV)
Ag       the mean of the filled Br p levels  -0.481  -0.494   -0.959       1.33

U by element, polymorph S361. The U used comes from the state before the last search, as the mean over that element's sites, and the last column is how far it moves when recalculated in that search's lowest state
element  U used (eV)  from              change (eV)
Ag       1.36         matched to HSE06  -0.03
Fe       4.11         linear response   0.0

Occupation-matrix control in r²SCAN+U, polymorph S361, Fe with 6 electrons: 9 of 9 starts converged (the shell has 5 high-spin fillings), and the lowest 9 are listed
start                         above lowest (eV an ion)  gap (eV)  moments (μB)
↑ z2 xz yz x2-y2 xy, ↓ xz     0.0000                    1.35      Fe +3.94 Br |m| 0.00 to 0.13 Ag +0.00
↑ z2 xz yz x2-y2 xy, ↓ yz     0.0000                    1.34      Fe +3.94 Br |m| 0.00 to 0.13 Ag +0.00
↑ z2 xz yz x2-y2 xy, ↓ xy     0.0000                    1.33      Fe +3.94 Br |m| 0.00 to 0.13 Ag +0.00
↑ z2 xz yz x2-y2 xy, ↓ x2-y2  0.0000                    1.34      Fe +3.94 Br |m| 0.00 to 0.13 Ag +0.00
↑ z2 xz yz x2-y2 xy, ↓ z2     0.0000                    1.33      Fe +3.94 Br |m| 0.00 to 0.14 Ag +0.00
↑ xz yz xy, ↓ xz yz xy        1.8263                    0.00      Fe +1.64 Br |m| 0.00 to 0.12 Ag -0.05
↑ xz yz x2-y2, ↓ xz yz x2-y2  1.8282                    0.04      Fe +1.72 Br |m| 0.00 to 0.15 Ag -0.06
↑ xz yz x2-y2 xy, ↓ xz yz     1.8340                    0.00      Fe +1.72 Br |m| 0.00 to 0.13 Ag -0.07
↑ z2 xz yz xy, ↓ xz yz        1.8340                    0.00      Fe +1.72 Br |m| 0.00 to 0.13 Ag -0.07

Occupation-matrix control in r²SCAN+U, polymorph S361, Ag with 10 electrons: 1 of 1 starts converged (the shell has 1 high-spin filling), and the lowest 1 are listed
start                                     above lowest (eV an ion)  gap (eV)  moments (μB)
↑ z2 xz yz x2-y2 xy, ↓ z2 xz yz x2-y2 xy  0.0000                    1.34      Fe +3.94 Br |m| 0.00 to 0.13 Ag +0.00

U-ramping in r²SCAN+U, polymorph S361
share of U  E (eV)        gap (eV)
0           -97484.56947  0.861
0.1         -97484.38806  0.952
0.2         -97484.20923  1.046
0.4         -97483.85936  1.225
0.6         -97483.51995  1.309
0.8         -97483.19101  1.332
1           -97482.87249  1.339

The routes to the ground state at that U, polymorph S361. Each is named for its start, which the run is free to leave. The fillings tried have the nominal charge's count of electrons, or one within an electron of it. Where none of them beat the state that the search began with, an element's lowest filling is that state's
route                          E (eV)        gap (eV)  moments (μB)
lowest of all                  -97482.87249  1.338     Fe +3.94 Br |m| 0.00 to 0.13 Ag +0.00
each element's lowest filling  -97482.87249  1.339     Fe +3.94 Br |m| 0.00 to 0.13 Ag +0.00
Our code's search              -97482.87249  1.338     Fe +3.94 Br |m| 0.00 to 0.13 Ag +0.00
U-ramping                      -97482.87249  1.339     Fe +3.94 Br |m| 0.00 to 0.13 Ag +0.00

The state that goes on, after relaxation of the cell and atoms in r²SCAN+U+D4, polymorph S361
state      atoms  volume (Å³ an atom)  space group  E (eV)        gap (eV)  moments (μB)
filling 1  27     32.467               P1           -97485.39883  1.26      Fe +3.98 Br |m| 0.00 to 0.12 Ag +0.00

The primitive cell to which the supercells and wavevectors below refer, and its spins, polymorph S361
a =   9.4506   0.0456   0.0135  (Å; length 9.451)
b =  -0.7682   9.3829  -0.0262  (Å; length 9.414)
c =  -0.6685  -0.1988   9.8815  (Å; length 9.906)
element  fractional position   moment (μB)
Fe       0.5966 0.5655 0.2209  +3.98

Collinear spin orders in r²SCAN+U, polymorph S361: the lowest 14 of 20, each against parallel spins in its own supercell (rows of the matrix on the primitive cell)
supercell    spins  above parallel (meV a primitive cell)  gap (eV)
110/020/001  ud     -0.244                                 1.29
100/020/001  ud     -0.234                                 1.29
101/011/002  ud     -0.230                                 1.27
100/011/002  ud     -0.229                                 1.28
110/030/001  uud    -0.174                                 1.29
102/011/003  uud    -0.165                                 1.27
101/012/003  uud    -0.165                                 1.27
120/030/001  uud    -0.162                                 1.28
102/012/003  uud    -0.155                                 1.27
100/012/003  uud    -0.155                                 1.29
101/011/003  uud    -0.155                                 1.27
100/030/001  uud    -0.152                                 1.30
100/011/003  uud    -0.151                                 1.29
200/010/001  ud     -0.037                                 1.30
